# A pull to the peak of the stress for S1: Se4Si3Cl4

Its self-consistent runs, the preliminary ones and those for corrections included. Energies and band edges depend on the cutoff and k-points, and different programs and functionals share no zero. A gap that is reported also takes in k-points off these meshes
| Program | Functional | Cutoff (eV) | Cell | Å³/atom | k-points | Energy (eV) | Band edges on its mesh (eV) | Pressure (GPa) | Largest force (eV/Å) |
| --- | --- | --- | --- | --- | --- | --- | --- | --- | --- |
| Our DFT code | r2scan+rvv10 | 500 | Si6Se8Cl8 | 27.531 | 10 | −56329.36023 | 3.1891 6.1422 | 0.000 | 0.0002 |
| Our DFT code | r2scan+rvv10 | 500 | Si6Se8Cl8 | 27.531 | 31 | −56329.36104 | 3.2138 6.1412 | −0.000 | 0.0010 |
| Our DFT code | r2scan+rvv10 | 500 | Si6Se8Cl8 | 27.651 | 16 | −56329.35848 | 3.1470 6.1261 | −0.035 | 0.0021 |
| Our DFT code | r2scan+rvv10 | 500 | Si6Se8Cl8 | 27.929 | 16 | −56329.35144 | 3.0247 5.9950 | −0.208 | 0.0016 |
| Our DFT code | r2scan+rvv10 | 500 | Si6Se8Cl8 | 27.929 | 16 | −56329.35552 | 3.0471 6.0323 | −0.118 | 0.0018 |
| Our DFT code | r2scan+rvv10 | 500 | Si6Se8Cl8 | 27.650 | 16 | −56329.35806 | 3.1431 6.1175 | −0.056 | 0.0006 |
| Our DFT code | r2scan+rvv10 | 500 | Si6Se8Cl8 | 27.650 | 16 | −56329.35575 | 3.1480 6.1260 | −0.029 | 0.0007 |
| Our DFT code | r2scan+rvv10 | 500 | Si6Se8Cl8 | 27.650 | 16 | −56329.35234 | 3.1566 6.1265 | −0.029 | 0.0017 |
| Our DFT code | r2scan+rvv10 | 500 | Si6Se8Cl8 | 27.644 | 16 | −56329.35884 | 3.1497 6.1280 | −0.035 | 0.0013 |
| Our DFT code | r2scan+rvv10 | 500 | Si6Se8Cl8 | 27.961 | 16 | −56329.33183 | 3.0307 6.0603 | −0.109 | 0.0005 |
| Our DFT code | r2scan+rvv10 | 500 | Si6Se8Cl8 | 28.003 | 16 | −56329.33193 | 3.0151 6.0446 | −0.124 | 0.0009 |
| Our DFT code | r2scan+rvv10 | 500 | Si6Se8Cl8 | 28.436 | 16 | −56329.25480 | 2.8318 5.9436 | −0.193 | 0.0003 |
| Our DFT code | r2scan+rvv10 | 500 | Si6Se8Cl8 | 28.528 | 16 | −56329.25525 | 2.8002 5.9092 | −0.228 | 0.0018 |
| Our DFT code | r2scan+rvv10 | 500 | Si6Se8Cl8 | 28.523 | 16 | −56329.25527 | 2.8015 5.9102 | −0.227 | 0.0016 |
| Our DFT code | r2scan+rvv10 | 500 | Si6Se8Cl8 | 29.000 | 16 | −56329.13523 | 2.5951 5.7820 | −0.278 | 0.0006 |
| Our DFT code | r2scan+rvv10 | 500 | Si6Se8Cl8 | 29.145 | 16 | −56329.13623 | 2.5484 5.7297 | −0.324 | 0.0008 |
| Our DFT code | r2scan+rvv10 | 500 | Si6Se8Cl8 | 29.736 | 16 | −56328.97668 | 2.3189 5.5542 | −0.368 | 0.0013 |
| Our DFT code | r2scan+rvv10 | 500 | Si6Se8Cl8 | 29.881 | 16 | −56328.97750 | 2.2747 5.5030 | −0.413 | 0.0018 |
| Our DFT code | r2scan+rvv10 | 500 | Si6Se8Cl8 | 30.595 | 16 | −56328.78529 | 2.0362 5.2776 | −0.439 | 0.0011 |
| Our DFT code | r2scan+rvv10 | 500 | Si6Se8Cl8 | 30.686 | 16 | −56328.79090 | 2.0035 5.2437 | −0.439 | 0.0006 |
| Our DFT code | r2scan+rvv10 | 500 | Si6Se8Cl8 | 30.770 | 16 | −56328.79598 | 1.9756 5.2187 | −0.439 | 0.0004 |
| Our DFT code | r2scan+rvv10 | 500 | Si6Se8Cl8 | 30.699 | 16 | −56328.79732 | 1.9974 5.2378 | −0.430 | 0.0009 |
| Our DFT code | r2scan+rvv10 | 500 | Si6Se8Cl8 | 30.598 | 16 | −56328.79839 | 2.0275 5.2677 | −0.407 | 0.0013 |
| Our DFT code | r2scan+rvv10 | 500 | Si6Se8Cl8 | 30.446 | 16 | −56328.79942 | 2.0724 5.3148 | −0.363 | 0.0006 |
| Our DFT code | r2scan+rvv10 | 500 | Si6Se8Cl8 | 30.431 | 16 | −56328.79958 | 2.0774 5.3195 | −0.358 | 0.0013 |
| Our DFT code | r2scan+rvv10 | 500 | Si6Se8Cl8 | 30.441 | 16 | −56328.79965 | 2.0759 5.3162 | −0.358 | 0.0019 |
| Our DFT code | r2scan+rvv10 | 500 | Si6Se8Cl8 | 29.515 | 16 | −56329.06156 | 2.4073 5.6156 | −0.376 | 0.0013 |
| Our DFT code | r2scan+rvv10 | 500 | Si6Se8Cl8 | 30.178 | 16 | −56328.88329 | 2.1642 5.4042 | −0.410 | 0.0007 |
| Our DFT code | r2scan+rvv10 | 500 | Si6Se8Cl8 | 30.273 | 16 | −56328.88395 | 2.1366 5.3767 | −0.437 | 0.0008 |
| Our DFT code | r2scan+rvv10 | 500 | Si6Se8Cl8 | 30.352 | 16 | −56328.88452 | 2.1160 5.3539 | −0.461 | 0.0004 |
| Our DFT code | r2scan+rvv10 | 500 | Si6Se8Cl8 | 30.377 | 16 | −56328.88476 | 2.1119 5.3474 | −0.468 | 0.0003 |
| Our DFT code | r2scan+rvv10 | 500 | Si6Se8Cl8 | 30.333 | 16 | −56328.88497 | 2.1239 5.3612 | −0.458 | 0.0003 |
| Our DFT code | r2scan+rvv10 | 500 | Si6Se8Cl8 | 30.108 | 16 | −56328.93219 | 2.1982 5.4320 | −0.439 | 0.0010 |
| Our DFT code | r2scan+rvv10 | 500 | Si6Se8Cl8 | 30.558 | 16 | −56328.83630 | 2.0520 5.2899 | −0.473 | 0.0012 |
| Our DFT code | r2scan+rvv10 | 500 | Si6Se8Cl8 | 30.504 | 16 | −56328.83694 | 2.0639 5.3041 | −0.455 | 0.0002 |
| Our DFT code | r2scan+rvv10 | 500 | Si6Se8Cl8 | 30.360 | 16 | −56328.83874 | 2.0995 5.3370 | −0.397 | 0.0013 |
| Our DFT code | r2scan+rvv10 | 500 | Si6Se8Cl8 | 30.341 | 16 | −56328.83819 | 2.1050 5.3408 | −0.378 | 0.0006 |
| Our DFT code | r2scan+rvv10 | 500 | Si6Se8Cl8 | 30.432 | 16 | −56328.83911 | 2.0800 5.3134 | −0.409 | 0.0001 |
| Our DFT code | r2scan+rvv10 | 500 | Si6Se8Cl8 | 30.391 | 16 | −56328.83925 | 2.0923 5.3249 | −0.400 | 0.0010 |
